# The study of a defect for F1-1: Na5Zn3CuSi3Se3Cl18

Its self-consistent runs, the preliminary ones and those for corrections included. Energies and band edges depend on the cutoff and k-points, and different programs and functionals share no zero. A gap that is reported also takes in k-points off these meshes
| Program | Functional | Cutoff (eV) | Cell | Å³/atom | k-points | Energy (eV) | Band edges on its mesh (eV) | Pressure (GPa) | Largest force (eV/Å) |
| --- | --- | --- | --- | --- | --- | --- | --- | --- | --- |
| Our DFT code | r2scan+rvv10 | 500 | Na5Cu1Zn3Si3Se3Cl18 | 25.262 | 10 | −61929.11468 | 3.2318 6.2224 | 0.059 | 0.0391 |
| Our DFT code | r2scan+rvv10 | 500 | Na5Cu1Zn3Si3Se3Cl18 | 25.351 | 10 | −61929.11719 | 3.2088 6.1906 | −0.000 | 0.0041 |
| Our DFT code | r2scan+rvv10 | 500 | Na5Cu1Zn3Si3Se3Cl18 | 25.351 | 30 | −61929.11730 | 3.2088 6.1906 | −0.000 | 0.0041 |
| Our DFT code | r2scan (the frozen core as stored) | 500 | Na5Cu1Zn3Si3Se3Cl18 | 25.351 | 10 | −61952.94587 | 3.2239 6.2505 | 0.576 | 0.0611 |
| Our DFT code | r2scan (the frozen core as stored) | 500 | Na5Cu1Zn3Si3Se3Cl18 | 25.351 | 30 | −61952.94597 | 3.2239 6.2504 | 0.576 | 0.0611 |
| Our DFT code | r2scan (the frozen core as stored) | 500 | Na5Cu1Zn3Si3Se3Cl18 | 25.351 | 30 | −61952.94597 | 3.2239 6.2504 |  |  |
| Our DFT code | hse06 (the frozen core as stored) | 500 | Na5Cu1Zn3Si3Se3Cl18 | 25.351 | 4 | −61819.35087 | 2.3263 6.4531 |  |  |
| Our DFT code | r2scan (the frozen core as stored) | 500 | Na5Cu1Zn3Si3Se3Cl18 | 25.351 | 16 | −61952.94599 | 3.2221 6.2504 | 0.576 | 0.0611 |
| VASP | r2scan | 420 | Na5Cu1Zn3Si3Se3Cl18 | 25.351 | 16 | −279.79672 |  | 0.351 | 0.0947 |
| VASP | r2scan+rvv10 | 420 | Na5Cu1Zn3Si3Se3Cl18 | 25.351 | 16 | −272.26140 |  | −0.231 | 0.0684 |
| Our DFT code | r2scan | 500 | Na5Cu1Zn3Si3Se3Cl18 | 25.351 | 10 | −61952.96881 | 3.2285 6.2604 | 0.616 | 0.0455 |
| Our DFT code | r2scan | 500 | Na5Cu1Zn3Si3Se3Cl18 | 25.351 | 30 | −61952.96891 | 3.2285 6.2604 | 0.616 | 0.0454 |
| Our DFT code | r2scan | 500 | Na5Cu1Zn3Si3Se3Cl18 | 25.351 | 10 | −61952.96881 | 3.2285 6.2604 |  |  |
| VASP | r2scan+rvv10 | 420 | Cu1 | 11.438 | 145 | −10.53634 |  | −1.909 | 0.0000 |
| VASP | r2scan+rvv10 | 420 | Na1 | 37.656 | 56 | −3.27982 |  | −0.263 | 0.0000 |
| VASP | r2scan+rvv10 (spin) | 420 | O2 | 764.940 | 1 | −11.34130 |  | −0.025 | 1.5171 |
| VASP | r2scan+rvv10 | 420 | Se3 | 29.201 | 38 | −42.45748 |  | −0.683 | 0.0595 |
| VASP | r2scan+rvv10 | 420 | Si2 | 20.168 | 22 | −17.40455 |  | −0.678 | 0.0000 |
| VASP | r2scan+rvv10 | 420 | Zn2 | 14.347 | 150 | −17.13515 |  | −1.587 | 0.0000 |
| Our DFT code | r2scan+rvv10 (spin) | 500 | Na1Cl1 | 21.943 | 16 | −2575.26172 | 0.8383 6.7466 | −0.480 | 0.0000 |
| Our DFT code | r2scan+rvv10 | 500 | Na1Cl1 | 21.549 | 10 | −2575.26268 | 0.9818 6.9689 | 0.036 | 0.0000 |
| Our DFT code | r2scan+rvv10 | 500 | Na1Cl1 | 21.549 | 45 | −2575.26286 | 0.9815 6.9688 | 0.033 | 0.0000 |
| Our DFT code | r2scan+rvv10 (spin) | 500 | Si4Cl16 | 35.023 | 8 | −19908.50470 | −2.1457 4.1202 | −0.725 | 0.0626 |
| Our DFT code | r2scan+rvv10 | 500 | Si4Cl16 | 27.359 | 6 | −19908.99155 | −0.2159 5.9998 | −0.027 | 0.0396 |
| Our DFT code | r2scan+rvv10 | 500 | Si4Cl16 | 27.384 | 6 | −19908.99242 | −0.2630 5.9954 | 0.002 | 0.0054 |
| Our DFT code | r2scan+rvv10 | 500 | Si4Cl16 | 27.384 | 28 | −19908.99274 | −0.2353 5.9953 | 0.002 | 0.0054 |
| Our DFT code | r2scan+rvv10 (spin) | 500 | Cu6Se4 | 17.336 | 12 | −61690.30681 |  | −1.310 | 0.0198 |
| Our DFT code | r2scan+rvv10 (spin) | 500 | Cu6Se4 | 17.097 | 18 | −61690.32159 |  | −0.109 | 0.0249 |
| Our DFT code | r2scan+rvv10 | 420 | Cu6Se4 | 17.097 | 30 | −61690.27558 |  | −0.201 | 0.0241 |
| Our DFT code | r2scan+rvv10 (spin) | 420 | Cu6Se4 | 17.097 | 30 | −61690.28924 |  | −0.141 | 0.0150 |
| Our DFT code | r2scan+rvv10 (spin) | 500 | Cu6Se4 | 17.097 | 64 | −61690.31606 |  | −0.151 | 0.0134 |
| Our DFT code | r2scan+rvv10 (spin) | 500 | Zn1Se1 | 22.706 | 16 | −8803.03534 | 6.4872 8.3130 | −0.796 | 0.0000 |
| Our DFT code | r2scan+rvv10 | 500 | Zn1Se1 | 22.454 | 10 | −8803.02539 | 6.6478 8.5192 | 0.007 | 0.0000 |
| Our DFT code | r2scan+rvv10 | 500 | Zn1Se1 | 22.454 | 45 | −8803.04138 | 6.6392 8.5142 | −0.084 | 0.0000 |
| Our DFT code | r2scan+rvv10 (spin) | 500 | Na8Zn4Cl16 | 25.112 | 8 | −42580.02086 | 0.2983 5.5412 | −0.658 | 0.0390 |
| Our DFT code | r2scan+rvv10 | 500 | Na8Zn4Cl16 | 24.269 | 6 | −42580.07809 | 0.5687 5.8659 | 0.006 | 0.0061 |
| Our DFT code | r2scan+rvv10 | 500 | Na8Zn4Cl16 | 24.269 | 20 | −42580.07846 | 0.5687 5.8659 | 0.005 | 0.0061 |
| Our DFT code | r2scan+rvv10 (spin) | 500 | Si3O6 | 12.652 | 19 | −5337.09264 | 2.0017 8.5000 | −0.926 | 0.0252 |
| Our DFT code | r2scan+rvv10 | 500 | Si3O6 | 12.435 | 13 | −5337.10294 | 2.1479 8.7227 | −0.182 | 0.0295 |
| Our DFT code | r2scan+rvv10 | 500 | Si3O6 | 12.435 | 55 | −5337.10295 | 2.1681 8.7227 | −0.182 | 0.0295 |

Its other runs
| Program | Run | Functional | Cutoff or basis | Atoms | k-mesh | Charge | Energy (eV) | Levels round the gap (eV) |
| --- | --- | --- | --- | --- | --- | --- | --- | --- |
| VASP | supercell | pbesol | 300 eV | 66 | one point |  | −240.49133 | 1.307 1.312 4.285 4.457 |
| VASP | supercell | pbesol | 300 eV | 66 | one point |  | −244.11322 | 1.329 1.393 4.187 4.389 |
| VASP | supercell | pbesol | 300 eV | 66 | one point |  | −244.47433 | 1.198 1.214 4.183 4.366 |
| VASP | supercell | pbesol | 300 eV | 66 | one point |  | −244.16425 | 1.257 1.480 4.189 4.427 |
| VASP | supercell | pbesol | 300 eV | 66 | one point | +2 | −245.74987 | 0.280 0.303 0.390 4.044 |
| VASP | supercell | pbesol | 300 eV | 66 | one point | +2 | −245.82377 | 0.326 0.383 0.398 4.090 |
| VASP | supercell | pbesol | 300 eV | 66 | one point | +2 | −245.75654 | 0.269 0.295 0.419 4.045 |
| VASP | supercell | pbesol | 300 eV | 66 | one point | -2 | −238.18172 | 1.478 1.987 4.138 4.388 |
| VASP | supercell | pbesol | 300 eV | 66 | one point | -2 | −237.99371 | 1.210 1.790 4.206 4.343 |
| VASP | supercell | pbesol | 300 eV | 66 | one point | -2 | −238.45055 | 1.152 1.482 4.129 4.287 |
| VASP | supercell | pbesol | 300 eV | 66 | one point | -2 | −238.56965 | 1.335 1.638 4.242 4.452 |
| VASP | supercell | pbesol | 300 eV | 66 | one point | -2 | −238.24242 | 1.429 1.956 4.141 4.391 |
| VASP | supercell | pbesol | 300 eV | 66 | one point | -2 | −238.40002 | 1.312 1.641 4.172 4.366 |
| VASP | supercell | pbesol | 300 eV | 66 | one point | -1 | −240.90417 | 1.383 2.821 4.209 4.416; 1.328 1.418 3.512 4.218 |
| VASP | supercell | pbesol | 300 eV | 66 | one point | -1 | −240.90507 | 1.400 2.796 4.204 4.414; 1.342 1.435 3.493 4.213 |
| VASP | supercell | pbesol | 300 eV | 66 | one point | +1 | −245.41203 | 0.431 0.445 4.131 4.272; 0.384 0.728 0.748 4.144 |
| VASP | supercell | pbesol | 300 eV | 66 | one point | +1 | −245.40730 | 0.416 0.429 4.134 4.272; 0.388 0.712 0.732 4.147 |
| VASP | supercell | r2scan+rvv10 | 420 eV | 66 | one point |  | −544.56186 | 1.203 1.208 4.539 4.689 |
| VASP | supercell | r2scan+rvv10 | 420 eV | 66 | one point |  | −538.83009 | 1.094 1.112 4.422 4.595 |
| VASP | supercell | r2scan+rvv10 | 420 eV | 66 | one point | -1 | −535.32368 | 1.301 2.469 4.452 4.635; 1.254 1.340 3.800 4.463 |
